# More states and competing phases in DFT: NaZn2AsSe

DFT here is VASP in r²SCAN+rVV10.

NaZnAs, as DFT relaxed it:
P4/nmm (origin choice 1); a 4.132, b 4.132, c 6.959, α 90.0, β 90.0, γ 90.0
Na 2c 0.000 0.500 0.649
Zn 2a 0.500 0.500 0.000
As 2c 0.500 0.000 0.781
Na has 5 As at 2.99–3.06 Å; Zn has 4 As at 2.57 Å.

The relaxation of NaZnAs on the coarser k-mesh, printed by the script:
step  energy/eV  volume/Å³  force/(eV/Å)  pressure/GPa  cycles
   1  -55.24277    120.139        0.0225        -0.356      11
   2  -55.24332    117.752        0.0184         0.599      13
   3  -55.24612    118.796        0.0126         0.108      14

VASP's OSZICAR for NaZnAs, on the final 6×6×4 k-mesh:
       N       E                     dE             d eps       ncg     rms          rms(c)
DAV:   1    -0.554187079235E+02   -0.55419E+02   -0.18649E+00  4016   0.186E+01    0.152E+00
DAV:   2    -0.553659334357E+02    0.52774E-01   -0.37679E-01  3992   0.156E+01    0.470E-01
DAV:   3    -0.553654176043E+02    0.51583E-03   -0.21990E-02  4552   0.339E+00    0.247E-01
DAV:   4    -0.553647422440E+02    0.67536E-03   -0.49799E-03  3848   0.659E-01    0.753E-02
DAV:   5    -0.553645667202E+02    0.17552E-03   -0.56799E-04  4128   0.345E-01    0.395E-02
DAV:   6    -0.553643322234E+02    0.23450E-03   -0.87656E-05  4464   0.101E-01    0.132E-02
DAV:   7    -0.553642718846E+02    0.60339E-04   -0.11179E-05  3696   0.392E-02    0.454E-03
DAV:   8    -0.553642503615E+02    0.21523E-04   -0.89944E-07  2320   0.149E-02    0.101E-03
DAV:   9    -0.553642460849E+02    0.42766E-05   -0.54861E-07  2112   0.133E-02    0.484E-04
DAV:  10    -0.553642448341E+02    0.12507E-05   -0.33343E-07  2056   0.131E-02 
   1 F= -.55364245E+02 E0= -.55364245E+02  d E =-.104375E-25

Na2ZnSe2, as DFT relaxed it:
Cmc21; a 4.106, b 15.754, c 6.962, α 90.0, β 90.0, γ 90.0
Na 4a 0.000 0.537 0.735
Na 4a 0.500 0.801 0.548
Zn 4a 0.500 0.589 0.383
Se 4a 0.000 0.670 0.464
Se 4a 0.000 0.941 0.527
Na has 5 Se at 2.82–3.02 Å; Zn has 4 Se at 2.48–2.54 Å.

The relaxation of Na2ZnSe2 on the coarser k-mesh, printed by the script:
step  energy/eV  volume/Å³  force/(eV/Å)  pressure/GPa  cycles
   1  -97.86276    227.609        0.0473        -0.185      11
   2  -97.86332    223.084         0.044         0.461      13
   3  -97.86755    225.164        0.0124         0.046      11

VASP's OSZICAR for Na2ZnSe2, on the final 6×4×3 k-mesh:
       N       E                     dE             d eps       ncg     rms          rms(c)
DAV:   1    -0.979590994301E+02   -0.97959E+02   -0.16751E+00  4488   0.141E+01    0.134E+00
DAV:   2    -0.979104939258E+02    0.48606E-01   -0.32378E-01  4952   0.126E+01    0.400E-01
DAV:   3    -0.979068704672E+02    0.36235E-02   -0.19664E-02  5112   0.295E+00    0.209E-01
DAV:   4    -0.979058636653E+02    0.10068E-02   -0.75729E-03  4656   0.644E-01    0.776E-02
DAV:   5    -0.979055716070E+02    0.29206E-03   -0.64916E-04  4656   0.324E-01    0.393E-02
DAV:   6    -0.979050367752E+02    0.53483E-03   -0.21597E-04  4712   0.137E-01    0.924E-03
DAV:   7    -0.979050974252E+02   -0.60650E-04   -0.99377E-06  3512   0.308E-02    0.364E-03
DAV:   8    -0.979050729790E+02    0.24446E-04   -0.20051E-06  2456   0.276E-02    0.136E-03
DAV:   9    -0.979050813777E+02   -0.83987E-05   -0.14261E-06  2144   0.282E-02    0.907E-04
DAV:  10    -0.979050785001E+02    0.28776E-05   -0.89922E-07  2136   0.209E-02
   1 F= -.97905079E+02 E0= -.97905079E+02  d E =-.441108E-26

ZnAs2, as DFT relaxed it:
P21/c; a 9.171, b 7.695, c 8.029, α 90.0, β 102.6, γ 90.0
Zn 4e 0.083 0.749 0.394
Zn 4e 0.388 0.100 0.223
As 4e 0.386 0.422 0.219
As 4e 0.237 0.014 0.433
As 4e 0.244 0.492 0.436
As 4e 0.065 0.257 0.393
Zn has 4 As at 2.40–2.50 Å; As–As contacts of 2.42–2.45 Å.

The relaxation of ZnAs2 on the coarser k-mesh, printed by the script:
step   energy/eV  volume/Å³  force/(eV/Å)  pressure/GPa  cycles
   1   -301.0714    556.568        0.2006        -0.617      11
   2  -301.05921     545.51        0.2126           0.6      12
   3  -301.10554    552.328        0.0141         0.114      14
   4  -301.10585    552.936        0.0048         0.106      12

VASP's OSZICAR for ZnAs2, on the final 3×3×3 k-mesh:
       N       E                     dE             d eps       ncg     rms          rms(c)
DAV:   1    -0.301669493815E+03   -0.30167E+03   -0.76977E+00  5655   0.162E+01    0.253E+00
DAV:   2    -0.301596130093E+03    0.73364E-01   -0.76939E-01  5700   0.149E+01    0.113E+00
DAV:   3    -0.301593728925E+03    0.24012E-02   -0.11481E-01  6105   0.678E+00    0.495E-01
DAV:   4    -0.301597658989E+03   -0.39301E-02   -0.60041E-02  6315   0.349E+00    0.161E-01
DAV:   5    -0.301598351472E+03   -0.69248E-03   -0.12143E-02  5565   0.167E+00    0.984E-02
DAV:   6    -0.301598373433E+03   -0.21962E-04   -0.33410E-03  5445   0.120E+00    0.300E-02
DAV:   7    -0.301598465178E+03   -0.91745E-04   -0.18550E-03  6015   0.616E-01    0.156E-02
DAV:   8    -0.301598678195E+03   -0.21302E-03   -0.23424E-03  6630   0.311E-01    0.166E-02
DAV:   9    -0.301598682608E+03   -0.44132E-05   -0.10483E-04  3915   0.103E-01    0.123E-02
DAV:  10    -0.301598680565E+03    0.20433E-05   -0.41864E-05  3690   0.670E-02 
   1 F= -.30159868E+03 E0= -.30159868E+03  d E =-.200550E-13

Na6ZnSe4, as DFT relaxed it:
P63mc; a 9.242, b 9.242, c 7.050, α 90.0, β 90.0, γ 120.0
Na 6c 0.851 0.703 0.542
Na 6c 0.473 0.946 0.365
Zn 2b 0.667 0.333 0.246
Se 2b 0.667 0.333 0.598
Se 6c 0.813 0.627 0.138
Na has 4 or 5 Se at 2.82–3.23 Å; Zn has 4 Se at 2.47–2.48 Å.

The relaxation of Na6ZnSe4 on the coarser k-mesh, printed by the script:
step   energy/eV  volume/Å³  force/(eV/Å)  pressure/GPa  cycles
   1  -196.17528    536.176        0.0334         -0.68      12
   2  -196.20674    525.521        0.0316        -0.122      10
   3  -196.21022    521.489         0.005         0.094      11

VASP's OSZICAR for Na6ZnSe4, on the final 4×3×3 k-mesh:
       N       E                     dE             d eps       ncg     rms          rms(c)
DAV:   1    -0.196353721220E+03   -0.19635E+03   -0.39174E+00  2640   0.121E+01    0.172E+00
DAV:   2    -0.196264168238E+03    0.89553E-01   -0.55104E-01  2730   0.979E+00    0.625E-01
DAV:   3    -0.196247789889E+03    0.16378E-01   -0.68812E-02  2925   0.298E+00    0.258E-01
DAV:   4    -0.196245582474E+03    0.22074E-02   -0.17799E-02  2715   0.779E-01    0.123E-01
DAV:   5    -0.196244380138E+03    0.12023E-02   -0.19493E-03  2820   0.333E-01    0.559E-02
DAV:   6    -0.196242835189E+03    0.15449E-02   -0.62769E-04  2775   0.179E-01    0.166E-02
DAV:   7    -0.196242924895E+03   -0.89707E-04   -0.74407E-05  2580   0.861E-02    0.753E-03
DAV:   8    -0.196242902959E+03    0.21936E-04   -0.76408E-06  1545   0.187E-02    0.345E-03
DAV:   9    -0.196242915605E+03   -0.12646E-04   -0.58478E-06  1590   0.152E-02    0.162E-03
DAV:  10    -0.196242927193E+03   -0.11588E-04   -0.16862E-06  1320   0.158E-02    0.904E-04
DAV:  11    -0.196242917401E+03    0.97916E-05   -0.58117E-07  1305   0.115E-02    0.258E-04
DAV:  12    -0.196242917357E+03    0.44221E-07   -0.28900E-07  1305   0.593E-03 
   1 F= -.19624292E+03 E0= -.19624292E+03  d E =-.711449E-23

Na2Zn2Se3, as DFT relaxed it:
C2/c; a 15.106, b 13.625, c 6.950, α 90.0, β 117.0, γ 90.0
Na 4e 0.000 0.432 0.750
Na 4e 0.000 0.719 0.750
Na 8f 0.610 0.416 0.645
Zn 8f 0.215 0.578 0.797
Zn 8f 0.185 0.266 0.762
Se 8f 0.152 0.426 0.571
Se 8f 0.134 0.717 0.552
Se 8f 0.109 0.118 0.560
Na has 5 or 6 Se at 2.82–3.23 Å; Zn has 4 Se at 2.43–2.53 Å.

The relaxation of Na2Zn2Se3 on the coarser k-mesh, printed by the script:
step   energy/eV  volume/Å³  force/(eV/Å)  pressure/GPa  cycles
   1  -292.85277    651.884        0.0449        -0.766      11
   2  -292.88906    638.925        0.0465        -0.067      13
   3  -292.89348    637.104         0.014         0.081      13

VASP's OSZICAR for Na2Zn2Se3, on the final 4×3×3 k-mesh:
       N       E                     dE             d eps       ncg     rms          rms(c)
DAV:   1    -0.293138351778E+03   -0.29314E+03   -0.60419E+00  6390   0.210E+01    0.267E+00
DAV:   2    -0.292934656352E+03    0.20370E+00   -0.12449E+00  6300   0.201E+01    0.801E-01
DAV:   3    -0.292938998419E+03   -0.43421E-02   -0.20700E-01  6210   0.975E+00    0.392E-01
DAV:   4    -0.292936353175E+03    0.26452E-02   -0.36393E-02  7125   0.561E+00    0.169E-01
DAV:   5    -0.292936502289E+03   -0.14911E-03   -0.10721E-02  6795   0.894E-01    0.970E-02
DAV:   6    -0.292935438661E+03    0.10636E-02   -0.15627E-03  6195   0.152E+00    0.374E-02
DAV:   7    -0.292935163116E+03    0.27555E-03   -0.51049E-04  6495   0.626E-01    0.161E-02
DAV:   8    -0.292935060327E+03    0.10279E-03   -0.14286E-04  6090   0.476E-01    0.692E-03
DAV:   9    -0.292935046664E+03    0.13663E-04   -0.91018E-05  5010   0.200E-01    0.347E-03
DAV:  10    -0.292935028384E+03    0.18281E-04   -0.63271E-06  2835   0.416E-02    0.355E-03
DAV:  11    -0.292935027524E+03    0.85966E-06   -0.44817E-06  2730   0.973E-02 
   1 F= -.29293503E+03 E0= -.29293503E+03  d E =-.402691E-28

ZnAs, as DFT relaxed it:
Pbca; a 5.645, b 7.226, c 7.509, α 90.0, β 90.0, γ 90.0
Zn 8c 0.536 0.616 0.633
As 8c 0.137 0.074 0.101
Zn has 4 As at 2.46–2.65 Å; As–As contacts of 2.42 Å.

The relaxation of ZnAs on the coarser k-mesh, printed by the script:
step   energy/eV  volume/Å³  force/(eV/Å)  pressure/GPa  cycles
   1  -185.48573    310.483        0.0354        -0.856      10
   2  -185.49698    304.314        0.0344         0.619      12
   3  -185.50169    306.267         0.005         0.114      13

VASP's OSZICAR for ZnAs, on the final 4×3×3 k-mesh:
       N       E                     dE             d eps       ncg     rms          rms(c)
DAV:   1    -0.185575546339E+03   -0.18558E+03   -0.51448E+00  4480   0.167E+01    0.218E+00
DAV:   2    -0.185475929064E+03    0.99617E-01   -0.57117E-01  4224   0.121E+01    0.861E-01
DAV:   3    -0.185470821440E+03    0.51076E-02   -0.55442E-02  5280   0.367E+00    0.390E-01
DAV:   4    -0.185470944160E+03   -0.12272E-03   -0.20662E-02  4600   0.103E+00    0.127E-01
DAV:   5    -0.185470958611E+03   -0.14451E-04   -0.19634E-03  4424   0.466E-01    0.681E-02
DAV:   6    -0.185470889132E+03    0.69479E-04   -0.24295E-04  5232   0.159E-01    0.186E-02
DAV:   7    -0.185470886249E+03    0.28835E-05   -0.29229E-05  3664   0.831E-02 
   1 F= -.18547089E+03 E0= -.18547089E+03  d E =-.395363E-13

Zn3As2, as DFT relaxed it:
P42/nmc (origin choice 1); a 8.400, b 8.400, c 11.356, α 90.0, β 90.0, γ 90.0
Zn 8g 0.500 0.714 0.616
Zn 8g 0.500 0.782 0.889
Zn 8g 0.500 0.753 0.140
As 4c 0.500 0.500 0.760
As 4d 0.500 0.000 0.746
As 8f 0.747 0.747 0.500
Zn has 4 As at 2.40–2.82 Å.

The relaxation of Zn3As2 on the coarser k-mesh, printed by the script:
step   energy/eV  volume/Å³  force/(eV/Å)  pressure/GPa  cycles
   1  -439.52697    812.371        0.0653        -0.842      13
   2  -439.54218    796.232        0.0602         0.458      18
   3  -439.63194    798.506        0.0387         0.476      13
   4  -439.67212      801.6        0.0535        -0.038      13
   5  -439.67626    801.252         0.022         0.019      14

VASP's OSZICAR for Zn3As2, on the final 3×3×2 k-mesh:
       N       E                     dE             d eps       ncg     rms          rms(c)
DAV:   1    -0.440904296120E+03   -0.44090E+03   -0.14520E+01  5565   0.267E+01    0.426E+00
DAV:   2    -0.440418450932E+03    0.48585E+00   -0.27066E+00  5040   0.254E+01    0.148E+00
DAV:   3    -0.440464132558E+03   -0.45682E-01   -0.76071E-01  5040   0.157E+01    0.711E-01
DAV:   4    -0.440457633032E+03    0.64995E-02   -0.11603E-01  5400   0.759E+00    0.294E-01
DAV:   5    -0.440459307829E+03   -0.16748E-02   -0.48487E-02  6075   0.223E+00    0.192E-01
DAV:   6    -0.440459741010E+03   -0.43318E-03   -0.24321E-02  5040   0.343E+00    0.131E-01
DAV:   7    -0.440459839853E+03   -0.98843E-04   -0.72479E-03  4965   0.910E-01    0.112E-01
DAV:   8    -0.440459145636E+03    0.69422E-03   -0.11291E-03  4575   0.628E-01    0.458E-02
DAV:   9    -0.440459116019E+03    0.29618E-04   -0.11695E-03  5325   0.371E-01    0.245E-02
DAV:  10    -0.440459075611E+03    0.40408E-04   -0.17834E-04  5370   0.134E-01    0.191E-02
DAV:  11    -0.440459049343E+03    0.26268E-04   -0.64937E-05  4050   0.741E-02    0.176E-02
DAV:  12    -0.440459024232E+03    0.25111E-04   -0.65317E-05  3090   0.980E-02    0.487E-03
DAV:  13    -0.440459020692E+03    0.35400E-05   -0.80806E-06  2235   0.443E-02 
   1 F= -.44045902E+03 E0= -.44045902E+03  d E =-.148534E-18

Na2Se, as DFT relaxed it:
Fm-3m; a 6.738, b 6.738, c 6.738, α 90.0, β 90.0, γ 90.0
Na 8c 0.250 0.750 0.750
Se 4a 0.000 0.000 0.000
Na has 4 Se at 2.92 Å.

The relaxation of Na2Se on the coarser k-mesh, printed by the script:
step  energy/eV  volume/Å³  force/(eV/Å)  pressure/GPa  cycles
   1  -24.51049      78.02             0         -0.47      13
   2  -24.51309      76.47             0          0.08      10

VASP's OSZICAR for Na2Se, on the final 6×6×6 k-mesh:
       N       E                     dE             d eps       ncg     rms          rms(c)
DAV:   1    -0.245304791859E+02   -0.24530E+02   -0.41134E-01   768   0.491E+00    0.495E-01
DAV:   2    -0.245205846852E+02    0.98945E-02   -0.29308E-02  1000   0.161E+00    0.224E-01
DAV:   3    -0.245179870289E+02    0.25977E-02   -0.92487E-03   960   0.735E-01    0.577E-02
DAV:   4    -0.245179343913E+02    0.52638E-04   -0.33926E-04   968   0.109E-01    0.598E-02
DAV:   5    -0.245178917522E+02    0.42639E-04   -0.39428E-05   896   0.521E-02    0.669E-02
DAV:   6    -0.245168340047E+02    0.10577E-02   -0.20860E-03   856   0.327E-01    0.263E-01
DAV:   7    -0.245160689079E+02    0.76510E-03   -0.92859E-04   904   0.198E-01    0.436E-01
DAV:   8    -0.245175287948E+02   -0.14599E-02   -0.52719E-03   816   0.543E-01    0.807E-03
DAV:   9    -0.245175611405E+02   -0.32346E-04   -0.10733E-04   976   0.575E-02    0.172E-02
DAV:  10    -0.245175552033E+02    0.59372E-05   -0.23772E-06   880   0.107E-02    0.183E-02
DAV:  11    -0.245174619293E+02    0.93274E-04   -0.99779E-06   888   0.248E-02    0.438E-04
DAV:  12    -0.245174766434E+02   -0.14714E-04   -0.27205E-07   728   0.314E-03    0.186E-03
DAV:  13    -0.245174810965E+02   -0.44530E-05   -0.27975E-08   544   0.101E-03    0.223E-03
DAV:  14    -0.245174795665E+02    0.15300E-05   -0.41966E-09   496   0.456E-04    0.199E-03
DAV:  15    -0.245174706831E+02    0.88834E-05   -0.90016E-08   544   0.226E-03    0.246E-04
DAV:  16    -0.245174695471E+02    0.11359E-05   -0.90326E-09   512   0.655E-04    0.148E-05
DAV:  17    -0.245174695642E+02   -0.17066E-07   -0.14005E-09   504   0.284E-04 
   1 F= -.24517470E+02 E0= -.24517470E+02  d E =-.137148E-34
